# A search for the voltage window for S4: Sn2B2OF8

Its self-consistent runs, the preliminary ones and those for corrections included. Energies and band edges depend on the cutoff and k-points, and different programs and functionals share no zero
| Program | Functional | Cutoff (eV) | Cell | Å³/atom | k-points | Energy (eV) | Pressure (GPa) | Largest force (eV/Å) |
| --- | --- | --- | --- | --- | --- | --- | --- | --- |
| VASP | r2scan+rvv10 (spin) | 500 | Sn1B2F8 | 12.051 | 14 | −93.26068 |  | 0.1216 |
| VASP | r2scan+rvv10 | 600 | Sn1B2F8 | 11.651 | 10 | −93.29816 | −0.128 | 0.0233 |
| VASP | r2scan+rvv10 | 600 | Sn1B2F8 | 11.651 | 55 | −93.29872 | −0.155 | 0.0200 |
| VASP | r2scan+rvv10 (spin) | 500 | Sn8B4F28 | 16.553 | 5 | −411.19580 |  | 0.1145 |
| VASP | r2scan+rvv10 | 600 | Sn8B4F28 | 15.284 | 4 | −411.30180 | 0.041 | 0.0153 |
| VASP | r2scan+rvv10 | 600 | Sn8B4F28 | 15.284 | 12 | −411.30292 | −0.001 | 0.0168 |
| VASP | r2scan+rvv10 (spin) | 500 | B2F2O3Sn1 | 10.628 | 13 | −82.25696 |  | 0.0993 |
| VASP | r2scan+rvv10 | 600 | B2F2O3Sn1 | 10.230 | 13 | −82.28241 | 0.071 | 0.0109 |
| VASP | r2scan+rvv10 | 600 | B2F2O3Sn1 | 10.230 | 44 | −82.28251 | 0.005 | 0.0131 |
| VASP | r2scan+rvv10 (spin) | 500 | Li2B2F8 | 10.016 | 14 | −83.50774 |  | 0.0981 |
| VASP | r2scan+rvv10 | 600 | Li2B2F8 | 9.671 | 12 | −83.52962 | 0.140 | 0.0291 |
| VASP | r2scan+rvv10 | 600 | Li2B2F8 | 9.671 | 40 | −83.52555 | 0.050 | 0.0210 |
| VASP | r2scan+rvv10 (spin) | 500 | Sn12B4F36 | 16.081 | 5 | −560.47505 |  | 0.1523 |
| VASP | r2scan+rvv10 | 600 | Sn12B4F36 | 15.060 | 3 | −560.49593 | 0.017 | 0.0213 |
| VASP | r2scan+rvv10 | 600 | Sn12B4F36 | 15.060 | 11 | −560.49110 | −0.021 | 0.0218 |
| VASP | r2scan+rvv10 (spin) | 500 | B6O9 | 9.215 | 12 | −134.32141 |  | 0.0608 |
| VASP | r2scan+rvv10 | 600 | B6O9 | 8.861 | 7 | −134.36670 | −0.094 | 0.0182 |
| VASP | r2scan+rvv10 | 600 | B6O9 | 8.861 | 28 | −134.36687 | −0.128 | 0.0183 |
| VASP | r2scan+rvv10 (spin) | 500 | Sn20B4F52 | 17.835 | 4 | −857.94791 |  | 0.1620 |
| VASP | r2scan+rvv10 | 600 | Sn20B4F52 | 16.094 | 3 | −858.55989 | −0.019 | 0.0385 |
| VASP | r2scan+rvv10 | 600 | Sn20B4F52 | 16.094 | 10 | −858.56414 | −0.063 | 0.0375 |
| VASP | r2scan+rvv10 (spin) | 500 | B10Sn2O14F6 | 11.214 | 7 | −302.29595 |  | 0.1321 |
| VASP | r2scan+rvv10 | 600 | B10Sn2O14F6 | 10.609 | 5 | −302.42435 | −0.071 | 0.0184 |
| VASP | r2scan+rvv10 | 600 | B10Sn2O14F6 | 10.609 | 18 | −302.42273 | −0.158 | 0.0174 |
